# Optical properties: Sr5Ge2Cl2, polymorph S9

The nominal charges in Sr5Ge2Cl2 are Sr +2, Ge -4 and Cl -1.

Optical properties of Sr5Ge2Cl2 in polymorph S9
Structure: S9 (P1), 54 atoms
Method: independent electrons in r²SCAN+rVV10, shifted by 0.15 eV to HSE06's gap
Left out: excitons, local fields (not in the ±; a field response has them), transitions that need a phonon, spin–orbit coupling in the spectrum, bands over 19 eV up
Not converged: absorption just above the edge, and so its onset and a film's efficiency
Not converged with the k-mesh: the birefringence


VASP, diagonal of the static dielectric tensor before the shift (principal values and birefringence use the whole tensor)
     E(ev)        X           Y           Z
    0.000000   11.784521   10.146038   10.205054
mean from a separate sum over the same dipoles, which the values below use: 10.70

VASP, HSE06's levels at the band edges (eV)
 k-point     1 :       0.0000    0.0000    0.0000
  band No.  band energies     occupation
    275       3.9996      2.00000
    276       4.0468      2.00000
    277       4.7119      0.00000
    278       5.0150      0.00000

Direct transitions in r²SCAN+rVV10, with oscillator strengths f along x, y, z
lowest: 0.516 eV at Γ, (Ge p 58% and Sr d 33%) → (Sr s 31%, Sr d 28% and Ge s 22%), f = 0.0000, 0.0231, 0.0000
lowest with f ≥ 0.05: 0.559 eV at Γ, (Ge p 57% and Sr d 34%) → (Sr s 31%, Sr d 28% and Ge s 22%), f = 0.3269, 0.0000, 0.0004

First and highest prominent peaks of the mean ε₂ below 11 eV
2.08 eV: 12.68, Ge p → Sr d 44% and Sr d → Sr d 23%

Highest prominent peak of the loss function below 19 eV
12.7 eV: 1.15

Colour of daylight after 10 µm (CIELAB)
after the shift: L* 0, a* 0, b* 0
with no shift: L* 0, a* 0, b* 0

Values (± is the change between k-meshes, and at least the last digit; the spectrum's two meshes share their count along a₃)
Gap in r²SCAN+rVV10 (eV): 0.52
Gap in HSE06 (eV): 0.67 ± 0.02
Least direct gap after the shift (eV): 0.67 ± 0.02
Gap in HSE06 with r²SCAN's spin–orbit change (eV): 0.66 ± 0.02
Mean electronic permittivity after the shift: 10.12 ± 0.31
Most that the missing bands could add to it, by the sum rule: 0.37
Mean permittivity with no shift: 10.70
Mean index at 2500 nm: 3.257 ± 0.056
Birefringence at 2500 nm without local fields: 0.264 ± 0.139
Energy at which absorption first reaches 1 per µm (eV): 1.04 ± 0.12
Absorption 0.5 eV above the least direct gap (1/µm): 4.8 ± 3.5
Exciton's binding in the hydrogen model (meV): 22
Exciton's radius in the hydrogen model (Å): 31.8
Ideal solar efficiency of a 500 nm film (%): 16.9 ± 1.9
Solar limit of a perfect absorber with the same gap (%): 22.0 ± 1.2

Wall time and hardware
Rough PBE steps, only to start the orbitals (for the spectrum), in VASP at 600 eV, 54 atoms of S9 (P1), 4 k-points, 328 bands: 440 s on 16 CPU cores (AMD EPYC)
r²SCAN+rVV10, self-consistent (for the spectrum), in VASP at 600 eV, 54 atoms of S9 (P1), 4 k-points, 328 bands: 647 s on 16 CPU cores (AMD EPYC)
r²SCAN+rVV10, dielectric function at the held density (for the spectrum), in VASP at 600 eV, 54 atoms of S9 (P1), 3 k-points, 736 bands: 782 s on 16 CPU cores (AMD EPYC)
r²SCAN+rVV10, dielectric function at the held density (for the spectrum), in VASP at 600 eV, 54 atoms of S9 (P1), 6 k-points, 736 bands: 1638 s on 16 CPU cores (AMD EPYC)
r²SCAN+rVV10, dipoles at single k-points at the held density (for the spectrum), in VASP at 600 eV, 54 atoms of S9 (P1), 2 k-points, 336 bands: 857 s on 16 CPU cores (AMD EPYC)
Rough PBE steps, only to start the orbitals (for HSE06's gap), in VASP at 500 eV, 54 atoms of S9 (P1), 4 k-points, 326 bands: 295 s on 16 CPU cores (AMD EPYC)
r²SCAN, self-consistent (for HSE06's gap), in VASP at 500 eV, 54 atoms of S9 (P1), 4 k-points, 326 bands: 511 s on 16 CPU cores (AMD EPYC)
r²SCAN, continued with the band edges' points (for HSE06's gap), in VASP at 500 eV, 54 atoms of S9 (P1), 4 k-points, 326 bands: 449 s on 16 CPU cores (AMD EPYC)
HSE06, self-consistent from converged r²SCAN orbitals (for HSE06's gap), in VASP at 500 eV, 54 atoms of S9 (P1), 4 k-points, 336 bands: 5168 s on 16 CPU cores (AMD EPYC)
Rough PBE steps, only to start the orbitals (for the error bar of HSE06's gap), in VASP at 500 eV, 54 atoms of S9 (P1), 2 k-points, 326 bands: 293 s on 16 CPU cores (Intel(R) Xeon(R) Processor @ 2.80GHz)
r²SCAN, self-consistent (for the error bar of HSE06's gap), in VASP at 500 eV, 54 atoms of S9 (P1), 2 k-points, 326 bands: 510 s on 16 CPU cores (Intel(R) Xeon(R) Processor @ 2.80GHz)
r²SCAN, continued with the band edges' points (for the error bar of HSE06's gap), in VASP at 500 eV, 54 atoms of S9 (P1), 2 k-points, 326 bands: 498 s on 16 CPU cores (Intel(R) Xeon(R) Processor @ 2.80GHz)
HSE06, self-consistent from converged r²SCAN orbitals (for the error bar of HSE06's gap), in VASP at 500 eV, 54 atoms of S9 (P1), 2 k-points, 336 bands: 2107 s on 16 CPU cores (Intel(R) Xeon(R) Processor @ 2.80GHz)
Rough PBE steps, only to start the orbitals (for the spin–orbit change), in VASP at 500 eV, 54 atoms of S9 (P1), 4 k-points, 326 bands: 251 s on 16 CPU cores (AMD EPYC)
r²SCAN, self-consistent (for the spin–orbit change), in VASP at 500 eV, 54 atoms of S9 (P1), 4 k-points, 326 bands: 370 s on 16 CPU cores (AMD EPYC)
r²SCAN, continued with the band edges' points (for the spin–orbit change), in VASP at 500 eV, 54 atoms of S9 (P1), 4 k-points, 326 bands: 449 s on 16 CPU cores (AMD EPYC)
Rough PBE steps, only to start the orbitals of spinors (for the spin–orbit change), in VASP at 500 eV, 54 atoms of S9 (P1), 4 k-points, 652 bands: 1614 s on 16 CPU cores (AMD EPYC)
r²SCAN with spin–orbit coupling, self-consistent (for the spin–orbit change), in VASP at 500 eV, 54 atoms of S9 (P1), 4 k-points, 652 bands: 2412 s on 16 CPU cores (AMD EPYC)
r²SCAN with spin–orbit coupling, continued with the band edges' points (for the spin–orbit change), in VASP at 500 eV, 54 atoms of S9 (P1), 4 k-points, 652 bands: 2451 s on 16 CPU cores (AMD EPYC)

Further known sources of error: the limited number of empty bands.
